# An interface by DFT for Os: Os5Pd3

Its self-consistent runs, the preliminary ones and those for corrections included. Energies and band edges depend on the cutoff and k-points, and different programs and functionals share no zero
| Program | Functional | Cutoff (eV) | Cell | Å³/atom | k-points | Energy (eV) | Pressure (GPa) | Largest force (eV/Å) |
| --- | --- | --- | --- | --- | --- | --- | --- | --- |
| Our DFT code | r2scan | 500 | Os2 | 13.932 | 48 | −22795.27030 | 2.249 | 0.0000 |
| Our DFT code | r2scan | 500 | Os2 | 14.013 | 259 | −22795.26429 | 0.001 | 0.0000 |
| Our DFT code | r2scan | 500 | Os2 | 14.015 | 488 | −22795.26302 | 0.001 | 0.0000 |
| Our DFT code | r2scan | 500 | Pt1 | 15.175 | 29 | −12536.76554 | 1.443 | 0.0000 |
| Our DFT code | r2scan | 500 | Pt1 | 15.293 | 195 | −12536.78286 | −0.001 | 0.0000 |
| Our DFT code | r2scan | 500 | Pt1 | 15.291 | 413 | −12536.78612 | −0.000 | 0.0000 |
| Our DFT code | r2scan | 500 | Os6 | 27.242 | 24 | −68383.23224 | −2.876 | 0.0111 |
| Our DFT code | r2scan | 500 | Os6 | 27.242 | 44 | −68383.22584 | −2.844 | 0.0296 |
| Our DFT code | r2scan | 500 | Os2 | 14.015 | 396 | −22795.26710 | −0.035 | 0.0000 |
| Our DFT code | r2scan | 500 | Pt5 | 31.351 | 21 | −62682.47803 | −3.153 | 0.0047 |
| Our DFT code | r2scan | 500 | Pt5 | 31.351 | 44 | −62682.50994 | −3.203 | 0.0433 |
| Our DFT code | r2scan | 500 | Pt1 | 15.291 | 3051 | −12536.78769 | 0.100 | 0.0000 |
| Our DFT code | r2scan | 500 | Pt5 | 30.285 | 24 | −62682.59907 | −0.935 | 0.0038 |
| Our DFT code | r2scan | 500 | Os6Pt5 | 21.630 | 36 | −131067.72907 | −0.427 | 0.0182 |
| Our DFT code | r2scan | 500 | Os6Pt5 | 21.630 | 81 | −131067.73788 | −0.422 | 0.0652 |
| Our DFT code | r2scan | 500 | Os6 | 39.654 | 33 | −68383.22867 | −1.970 | 0.0353 |
| Our DFT code | r2scan | 500 | Pt5 | 47.585 | 33 | −62682.61556 | −0.629 | 0.0019 |
| Our DFT code | r2scan | 500 | Pt5 | 47.585 | 36 | −62682.57920 | −0.648 | 0.0117 |
| Our DFT code | r2scan | 500 | Pt5 | 47.585 | 16 | −62682.57900 | −0.561 | 0.0167 |
